# A search for the easiest hydrolysis for S41: Zr5Se4Xe12N24Cl12

Its self-consistent runs, the preliminary ones and those for corrections included. Energies and band edges depend on the cutoff and k-points, and different programs and functionals share no zero
| Program | Functional | Cutoff (eV) | Cell | Å³/atom | k-points | Energy (eV) | Pressure (GPa) | Largest force (eV/Å) |
| --- | --- | --- | --- | --- | --- | --- | --- | --- |
| VASP | r2scan+rvv10 (spin) | 500 | N4 | 22.291 | 15 | −36.05273 |  | 0.8849 |
| VASP | r2scan+rvv10 | 600 | N4 | 20.298 | 9 | −36.10098 | 0.019 | 0.0264 |
| VASP | r2scan+rvv10 | 600 | N4 | 20.013 | 9 | −36.10137 | 0.050 | 0.0315 |
| VASP | r2scan+rvv10 | 600 | N4 | 20.013 | 39 | −36.10162 | −0.013 | 0.0309 |
| VASP | r2scan+rvv10 (spin) | 500 | Xe4 | 72.610 | 8 | −93.58586 |  | 0.0000 |
| VASP | r2scan+rvv10 | 600 | Xe4 | 57.810 | 4 | −93.69033 | −0.002 | 0.0000 |
| VASP | r2scan+rvv10 | 600 | Xe4 | 57.743 | 8 | −93.69119 | −0.000 | 0.0000 |
| VASP | r2scan+rvv10 | 600 | Xe4 | 57.743 | 16 | −93.69341 | −0.006 | 0.0000 |
| VASP | r2scan+rvv10 (spin) | 500 | Zr2Cl8 | 30.269 | 8 | −115.90054 |  | 0.0500 |
| VASP | r2scan+rvv10 | 600 | Zr2Cl8 | 27.317 | 7 | −116.04736 | −0.032 | 0.0088 |
| VASP | r2scan+rvv10 | 600 | Zr2Cl8 | 27.317 | 26 | −116.05313 | 0.021 | 0.0055 |
| VASP | r2scan+rvv10 (spin) | 500 | Zr2N2Cl2 | 18.185 | 10 | −91.16374 |  | 0.0643 |
| VASP | r2scan+rvv10 | 600 | Zr2N2Cl2 | 17.309 | 8 | −91.23285 | −0.035 | 0.0030 |
| VASP | r2scan+rvv10 | 600 | Zr2N2Cl2 | 17.309 | 35 | −91.23479 | 0.057 | 0.0032 |
| VASP | r2scan+rvv10 | 600 | O1H2 | 650.000 | 1 | −15.06425 | −0.002 | 0.0013 |
| VASP | r2scan+rvv10 | 600 | O1H2 | 650.000 | 1 | −15.06427 | −0.002 | 0.0012 |
| VASP | r2scan+rvv10 | 600 | Se1H2 | 650.000 | 1 | −20.67330 | −0.001 | 0.0004 |
| VASP | r2scan+rvv10 (spin) | 500 | Zr4O8 | 11.830 | 14 | −189.12728 |  | 0.0606 |
| VASP | r2scan+rvv10 | 600 | Zr4O8 | 11.688 | 10 | −189.20291 | 0.127 | 0.0070 |
| VASP | r2scan+rvv10 | 600 | Zr4O8 | 11.688 | 50 | −189.20403 | 0.124 | 0.0074 |
